# A search for the full decomposition for F1-1: Hg2Ge3Ru3Pb4F44

Its self-consistent runs, the preliminary ones and those for corrections included. Energies and band edges depend on the cutoff and k-points, and different programs and functionals share no zero
| Program | Functional | Cutoff (eV) | Cell | Å³/atom | k-points | Energy (eV) | Pressure (GPa) | Largest force (eV/Å) |
| --- | --- | --- | --- | --- | --- | --- | --- | --- |
| VASP | r2scan+rvv10 (spin) | 500 | F8Pb2 | 13.350 | 9 | −154.47649 |  | 0.0900 |
| VASP | r2scan+rvv10 | 600 | F8Pb2 | 12.942 | 6 | −154.46395 | −0.072 | 0.0076 |
| VASP | r2scan+rvv10 | 600 | F8Pb2 | 12.942 | 27 | −154.46592 | −0.017 | 0.0076 |
| VASP | r2scan+rvv10 (spin) | 500 | Ge1Hg1F6 | 13.416 | 14 | −97.39725 |  | 0.0577 |
| VASP | r2scan+rvv10 | 600 | Ge1Hg1F6 | 12.885 | 6 | −97.40398 | 0.084 | 0.0040 |
| VASP | r2scan+rvv10 | 600 | Ge1Hg1F6 | 12.885 | 40 | −97.40650 | 0.030 | 0.0044 |
| VASP | r2scan+rvv10 (spin) | 500 | Pb1Ge1F6 | 12.766 | 12 | −107.63016 |  | 0.1399 |
| VASP | r2scan+rvv10 | 600 | Pb1Ge1F6 | 12.295 | 12 | −107.66028 | −0.018 | 0.0141 |
| VASP | r2scan+rvv10 | 600 | Pb1Ge1F6 | 12.295 | 46 | −107.66035 | 0.031 | 0.0150 |
| VASP | r2scan+rvv10 (spin) | 500 | Pb1F4 | 15.492 | 12 | −77.02953 |  | 0.0614 |
| VASP | r2scan+rvv10 | 600 | Pb1F4 | 14.198 | 9 | −77.06772 | −0.017 | 0.0001 |
| VASP | r2scan+rvv10 | 600 | Pb1F4 | 14.158 | 12 | −77.06802 | −0.025 | 0.0005 |
| VASP | r2scan+rvv10 | 600 | Pb1F4 | 14.158 | 40 | −77.06816 | −0.004 | 0.0003 |
| VASP | r2scan+rvv10 (spin) | 500 | Ge24Ru16 | 15.207 | 6 | −734.32982 |  | 0.0881 |
| VASP | r2scan+rvv10 | 600 | Ge24Ru16 | 15.053 | 6 | −734.57246 | 0.023 | 0.0104 |
| VASP | r2scan+rvv10 | 600 | Ge24Ru16 | 15.053 | 14 | −734.53632 | 0.082 | 0.0291 |
| VASP | r2scan+rvv10 (spin) | 500 | Ge4Ru4 | 14.437 | 8 | −155.47437 |  | 0.1726 |
| VASP | r2scan+rvv10 | 600 | Ge4Ru4 | 14.154 | 8 | −155.55744 | 0.128 | 0.0083 |
| VASP | r2scan+rvv10 | 600 | Ge4Ru4 | 14.154 | 23 | −155.54190 | 0.158 | 0.0172 |
| VASP | r2scan+rvv10 | 600 | Ge4Ru4 | 14.154 | 22 | −155.54265 | 0.176 | 0.0165 |
| VASP | r2scan+rvv10 (spin) | 500 | Hg10Pb2 | 26.397 | 10 | −597.65525 |  | 0.0812 |
| VASP | r2scan+rvv10 | 600 | Hg10Pb2 | 25.174 | 14 | −598.06068 | 0.013 | 0.0118 |
| VASP | r2scan+rvv10 (spin) | 500 | Hg10Pb2 | 25.174 | 36 | −597.73594 |  | 0.1088 |
| VASP | r2scan+rvv10 | 500 | Hg10Pb2 | 25.174 | 36 | −597.73593 |  | 0.1076 |
| VASP | r2scan+rvv10 | 600 | Hg10Pb2 | 25.174 | 56 | −597.87826 | 0.311 | 0.0566 |
| VASP | r2scan+rvv10 (spin) | 500 | Hg1Pb15 | 30.755 | 7 | −882.40462 |  | 0.0711 |
| VASP | r2scan+rvv10 | 600 | Hg1Pb15 | 30.056 | 8 | −882.03192 | 0.005 | 0.0018 |
| VASP | r2scan+rvv10 | 600 | Hg1Pb15 | 30.263 | 7 | −882.44610 | −0.005 | 0.0096 |
| VASP | r2scan+rvv10 | 600 | Hg1Pb15 | 30.055 | 8 | −882.03176 | −0.000 | 0.0025 |
| VASP | r2scan+rvv10 | 600 | Hg1Pb15 | 30.276 | 7 | −882.44608 | −0.017 | 0.0105 |
| VASP | r2scan+rvv10 | 600 | Hg1Pb15 | 30.054 | 8 | −882.03176 | −0.003 | 0.0026 |
